# A search for the first reaction for S9: Rb3Er2Cl3O12

Its self-consistent runs, the preliminary ones and those for corrections included. Energies and band edges depend on the cutoff and k-points, and different programs and functionals share no zero
| Program | Functional | Cutoff (eV) | Cell | Å³/atom | k-points | Energy (eV) | Pressure (GPa) | Largest force (eV/Å) |
| --- | --- | --- | --- | --- | --- | --- | --- | --- |
| VASP | r2scan+rvv10 (spin) | 500 | Rb1Cl1 | 30.487 | 10 | −26.13066 |  | 0.0000 |
| VASP | r2scan+rvv10 | 600 | Rb1Cl1 | 29.433 | 8 | −26.13738 | 0.025 | 0.0000 |
| VASP | r2scan+rvv10 | 600 | Rb1Cl1 | 29.433 | 28 | −26.13756 | 0.069 | 0.0000 |
| VASP | r2scan+rvv10 (spin) | 500 | Rb4Cl4O16 | 16.936 | 6 | −197.04025 |  | 0.1955 |
| VASP | r2scan+rvv10 | 600 | Rb4Cl4O16 | 15.937 | 6 | −197.30579 | −0.002 | 0.0262 |
| VASP | r2scan+rvv10 | 600 | Rb4Cl4O16 | 15.937 | 18 | −197.30600 | −0.077 | 0.0265 |
| VASP | r2scan+rvv10 (spin) | 500 | O8 | 12.975 | 12 | −45.84282 |  | 0.6843 |
| VASP | r2scan+rvv10 (spin) | 600 | O8 | 16.454 | 12 | −46.56325 | 0.070 | 0.0352 |
| VASP | r2scan+rvv10 (spin) | 600 | O8 | 16.393 | 9 | −46.56359 | 0.007 | 0.0042 |
| VASP | r2scan+rvv10 | 500 | O8 | 16.393 | 9 | −40.87265 |  | 0.2181 |
| VASP | r2scan+rvv10 (spin) | 500 | O8 | 16.393 | 9 | −46.54343 |  | 0.1065 |
| VASP | r2scan+rvv10 (spin) | 500 | O8 | 16.393 | 9 | −46.54144 |  | 0.0978 |
| VASP | r2scan+rvv10 (spin) | 500 | O16 | 16.393 | 9 | −93.06973 |  | 0.0946 |
| VASP | r2scan+rvv10 (spin) | 500 | O16 | 16.393 | 10 | −93.08538 |  | 0.0902 |
| VASP | r2scan+rvv10 (spin) | 600 | O8 | 16.393 | 26 | −46.56325 | −0.108 | 0.0045 |
| VASP | r2scan+rvv10 (spin) | 500 | O8 | 12.975 | 24 | −45.84319 |  | 0.6848 |
| VASP | r2scan+rvv10 (spin) | 500 | O8 | 12.975 | 24 | −46.15198 |  | 0.6853 |
| VASP | r2scan+rvv10 (spin) | 500 | O16 | 12.975 | 22 | −92.15458 |  | 0.7489 |
| VASP | r2scan+rvv10 (spin) | 500 | Rb1Cl1 | 36.084 | 8 | −26.12473 |  | 0.0000 |
| VASP | r2scan+rvv10 | 600 | Rb1Cl1 | 35.163 | 8 | −26.12952 | 0.007 | 0.0000 |
| VASP | r2scan+rvv10 | 600 | Rb1Cl1 | 35.163 | 20 | −26.12961 | 0.046 | 0.0000 |
| VASP | r2scan+rvv10 | 600 | O1H2 | 650.000 | 1 | −15.06425 | −0.002 | 0.0013 |
| VASP | r2scan+rvv10 | 600 | O1H2 | 650.000 | 1 | −15.06427 | −0.002 | 0.0012 |
| VASP | r2scan+rvv10 (spin) | 500 | H24O12 | 7.553 | 6 | −189.25167 |  | 0.1471 |
| VASP | r2scan+rvv10 | 600 | H24O12 | 7.623 | 6 | −189.36414 | 0.038 | 0.0126 |
| VASP | r2scan+rvv10 | 600 | H24O12 | 7.623 | 16 | −189.36346 | −0.243 | 0.0133 |
| VASP | r2scan+rvv10 (spin) | 500 | H24O12 | 7.799 | 6 | −189.14530 |  | 0.1302 |
| VASP | r2scan+rvv10 | 600 | H24O12 | 7.701 | 6 | −189.29033 | 0.054 | 0.0072 |
| VASP | r2scan+rvv10 | 600 | H24O12 | 7.701 | 18 | −189.29000 | −0.189 | 0.0077 |
| VASP | r2scan+rvv10 (spin) | 500 | H8O4 | 6.227 | 12 | −63.04217 |  | 0.1829 |
| VASP | r2scan+rvv10 | 600 | H8O4 | 6.065 | 12 | −63.09342 | 0.128 | 0.0228 |
| VASP | r2scan+rvv10 | 600 | H8O4 | 6.065 | 40 | −63.09322 | −0.156 | 0.0229 |
| VASP | r2scan+rvv10 (spin, 4f in the core) | 500 | Er2H2O4 | 10.680 | 22 | −120.87748 |  | 0.1699 |
| VASP | r2scan+rvv10 (4f in the core) | 600 | Er2H2O4 | 10.478 | 14 | −120.89635 | 0.061 | 0.0150 |
| VASP | r2scan+rvv10 (4f in the core) | 600 | Er2H2O4 | 10.478 | 74 | −120.89704 | 0.061 | 0.0159 |
